# A swap for F1-2: La2GaCu10Si5Sb6

Its self-consistent runs, the preliminary ones and those for corrections included. Energies and band edges depend on the cutoff and k-points, and different programs and functionals share no zero
| Program | Functional | Cutoff (eV) | Cell | Å³/atom | k-points | Energy (eV) | Pressure (GPa) | Largest force (eV/Å) |
| --- | --- | --- | --- | --- | --- | --- | --- | --- |
| Our DFT code | r2scan+rvv10 | 500 | La4Cu20Ga2Si10Sb12 | 18.153 | 7 | −249593.55447 | −0.074 | 0.2984 |
| Our DFT code | r2scan+rvv10 | 500 | La4Cu20Ga2Si10Sb12 | 18.145 | 26 | −249593.59128 | −0.002 | 0.0071 |
| Our DFT code | r2scan+rvv10 | 500 | La4Cu20Ga2Si10Sb12 | 18.145 | 62 | −249593.62376 | −0.011 | 0.0234 |
| Our DFT code | r2scan+rvv10 | 500 | La8Cu40Ga4Si20Sb24 | 18.145 | 7 | −499187.27989 | −0.029 | 0.0118 |
| Our DFT code | r2scan+rvv10 (spin) | 500 | La8Cu40Ga4Si20Sb24 | 18.145 | 7 | −499187.27989 | −0.029 | 0.0118 |
| Our DFT code | r2scan+rvv10 | 500 | La8Cu40Ga4Si20Sb24 | 18.145 | 7 | −499187.23426 | 0.006 | 0.0063 |
| Our DFT code | r2scan+rvv10 (spin) | 500 | La8Cu40Ga4Si20Sb24 | 18.145 | 7 | −499187.23426 | 0.006 | 0.0063 |
| Our DFT code | r2scan+rvv10 | 500 | La8Cu40Ga4Si20Sb24 | 18.145 | 7 | −499187.29909 | −0.013 | 0.0058 |
| Our DFT code | r2scan+rvv10 (spin) | 500 | La8Cu40Ga4Si20Sb24 | 18.145 | 7 | −499187.29909 | −0.013 | 0.0058 |
| Our DFT code | r2scan+rvv10 | 500 | La4Cu20Ga2Si10Sb12 | 18.145 | 100 | −249593.63135 | −0.004 | 0.0232 |
| Our DFT code | r2scan+rvv10 | 500 | La4Cu20Ga2Si10Sb12 | 18.145 | 31 | −249593.62216 |  |  |
| Our DFT code | r2scan+rvv10 | 500 | La4Cu20Ga2Si10Sb12 | 18.145 | 13 | −249593.60911 | 0.009 | 0.0392 |
| Our DFT code | r2scan+rvv10 | 500 | La8Cu40Ga4Si20Sb24 | 18.145 | 52 | −499187.33552 | −0.025 | 0.0441 |
| Our DFT code | r2scan+rvv10 | 500 | La8Cu40Ga4Si20Sb24 | 18.145 | 52 | −499187.31666 | −0.043 | 0.0375 |
| Our DFT code | r2scan+rvv10 | 500 | La8Cu40Ga4Si20Sb24 | 18.145 | 52 | −499187.27055 | −0.008 | 0.0476 |
| Our DFT code | r2scan+rvv10 | 500 | La8Cu40Ga4Si20Sb24 | 18.145 | 7 | −499187.22143 | 0.009 | 0.0156 |
| Our DFT code | r2scan+rvv10 | 500 | La8Cu40Ga4Si20Sb24 | 18.145 | 7 | −499185.17033 | 0.280 | 0.0127 |
| Our DFT code | r2scan+rvv10 (spin) | 500 | La8Cu40Ga4Si20Sb24 | 18.145 | 7 | −499185.17033 | 0.280 | 0.0127 |
| Our DFT code | r2scan+rvv10 | 500 | La8Cu40Sb24Ga4Si20 | 18.145 | 7 | −499185.28218 | 0.579 | 0.0057 |
| Our DFT code | r2scan+rvv10 (spin) | 500 | La8Cu40Sb24Ga4Si20 | 18.145 | 7 | −499185.28218 | 0.579 | 0.0057 |
| Our DFT code | r2scan+rvv10 | 500 | La8Cu40Sb24Ga4Si20 | 18.145 | 7 | −499185.06444 | 0.504 | 0.0055 |
| Our DFT code | r2scan+rvv10 (spin) | 500 | La8Cu40Sb24Ga4Si20 | 18.145 | 7 | −499185.06444 | 0.504 | 0.0054 |
| Our DFT code | r2scan+rvv10 | 500 | La8Cu40Sb24Ga4Si20 | 18.145 | 52 | −499185.30096 | 0.568 | 0.0429 |
| Our DFT code | r2scan+rvv10 | 500 | La8Cu40Ga4Si20Sb24 | 18.145 | 52 | −499185.20272 | 0.272 | 0.0473 |
| Our DFT code | r2scan+rvv10 | 500 | La8Cu40Ga4Si20Sb24 | 18.145 | 7 | −499187.22118 | 0.008 | 0.0127 |
